# Charges and bonding: Ba5MgZnFeAgBr18, polymorph S40

The nominal charges in Ba5MgZnFeAgBr18 are Ba +2, Mg +2, Zn +2, Fe +2, Ag +2 and Br -1.

Charges and bonding of Ba5MgZnFeAgBr18 in polymorph S40
Structure: S40 (P1), 27 atoms
Spins: parallel, as relaxed; U − J: Fe 2.4 eV, as calculated in VASP for this composition, chosen within the range tried to match HSE06's moment
Method: Bader basins of the density in r²SCAN+U with rVV10, by critic2

Bader charges (e) and basin volumes (Å³), as each element's mean (± is the change with lighter settings and to HSE06, and at least 0.01)
Ba: +1.58 ± 0.01, nominal charge +2, volume 27.8, sites from +1.57 to +1.59
Mg: +1.66 ± 0.01, nominal charge +2, volume 6.5
Zn: +1.01 ± 0.01, nominal charge +2, volume 14.0
Fe: +1.46 ± 0.01, nominal charge +2, volume 11.7
Ag: +0.50 ± 0.01, nominal charge +2, volume 23.0
Br: -0.70 ± 0.01, nominal charge -1, volume 37.3, sites from -0.80 to -0.55
Nominal charges are assumed with the formula, for every polymorph alike, and need not be this structure's oxidation states

Hirshfeld charges (e), as each element's mean
Ba +0.26, Mg +0.29, Zn +0.34, Fe +0.41, Ag +0.22, Br -0.14

Least density on the line between neighbours (e/Å³), as a mean, with their mean distance and the ELF there
Fe–Br: 0.52 at 2.38 Å, ELF 0.39
Zn–Br: 0.44 at 2.41 Å, ELF 0.27
Ag–Br: 0.24 at 2.83 Å, ELF 0.14
Mg–Br: 0.18 at 2.61 Å, ELF 0.67
Ba–Br: 0.11 at 3.40 Å, ELF 0.08
Ba–Ag: 0.03 at 4.26 Å, ELF 0.02
Only the outer shell of Mg counts in this ELF, which raises it beside that element even where a bond is ionic. A high value there doesn't show covalent bonding.

Range of the smooth density's electrostatic energy at the nuclei, among each element's sites (eV; not core levels: no exchange, correlation or one-centre terms)
Ba 0.39, Mg 0.00, Zn 0.00, Fe 0.00, Ag 0.00, Br 1.41

Moments of 0.1 μB or more, in spheres (radii Fe 1.06 Å, Br 1.06 Å; the spin outside is missed, so projected moments can be larger)
Fe +3.96; Br +0.10, +0.13, +0.12, +0.13

Wall time and hardware
r²SCAN+rVV10+U, self-consistent (for the charges), in VASP at 600 eV, 27 atoms of S40 (P1), 14 k-points, 150 bands: 1046 s on 60 CPU cores (AMD EPYC)
r²SCAN+rVV10+U, ELF of converged orbitals (for the charges), in VASP at 600 eV, 27 atoms of S40 (P1), 14 k-points, 150 bands: 19 s on 60 CPU cores (AMD EPYC)
r²SCAN+U, self-consistent (for the charges' error bars), in VASP at 500 eV, 27 atoms of S40 (P1), 1 k-point, 150 bands: 94 s on 60 CPU cores (Intel(R) Xeon(R) Processor)
HSE06, self-consistent from converged r²SCAN+U orbitals (for the charges' error bars), in VASP at 500 eV, 27 atoms of S40 (P1), 1 k-point, 180 bands: 143 s on 60 CPU cores (Intel(R) Xeon(R) Processor)
Bader basins in critic2, 27 atoms of S40 (P1), grid 160×162×180: 13.2 s with 16 CPU threads (AMD EPYC)
Hirshfeld charges in critic2, 27 atoms of S40 (P1), grid 160×162×180: 20.0 s with 16 CPU threads (AMD EPYC)
